# A search for the voltage window for F1-1: K16CaPb11Br32O4

Its self-consistent runs, the preliminary ones and those for corrections included. Energies and band edges depend on the cutoff and k-points, and different programs and functionals share no zero
| Program | Functional | Cutoff (eV) | Cell | Å³/atom | k-points | Energy (eV) | Pressure (GPa) | Largest force (eV/Å) |
| --- | --- | --- | --- | --- | --- | --- | --- | --- |
| VASP | r2scan+rvv10 (spin) | 500 | K1Br1 | 36.099 | 8 | −25.18646 |  | 0.0000 |
| VASP | r2scan+rvv10 | 600 | K1Br1 | 34.927 | 8 | −25.19224 | 0.014 | 0.0000 |
| VASP | r2scan+rvv10 | 600 | K1Br1 | 34.927 | 20 | −25.19265 | 0.019 | 0.0000 |
| VASP | r2scan+rvv10 (spin) | 500 | K4Pb8Br20 | 32.580 | 5 | −780.31902 |  | 0.0460 |
| VASP | r2scan+rvv10 | 600 | K4Pb8Br20 | 31.246 | 3 | −780.49925 | −0.001 | 0.0150 |
| VASP | r2scan+rvv10 | 600 | K4Pb8Br20 | 31.246 | 10 | −780.49848 | 0.005 | 0.0187 |
| VASP | r2scan+rvv10 (spin) | 500 | Pb12Br8O8 | 26.248 | 6 | −852.57243 |  | 0.0310 |
| VASP | r2scan+rvv10 | 600 | Pb12Br8O8 | 25.278 | 3 | −852.62087 | 0.001 | 0.0035 |
| VASP | r2scan+rvv10 | 600 | Pb12Br8O8 | 25.279 | 12 | −852.67798 | −0.047 | 0.0152 |
| VASP | r2scan+rvv10 (spin) | 500 | Br2Ca1O2Pb2 | 25.223 | 13 | −173.07830 |  | 0.0782 |
| VASP | r2scan+rvv10 | 600 | Br2Ca1O2Pb2 | 23.853 | 9 | −173.12660 | 0.025 | 0.0097 |
| VASP | r2scan+rvv10 | 600 | Br2Ca1O2Pb2 | 23.853 | 40 | −173.12955 | 0.001 | 0.0109 |
| VASP | r2scan+rvv10 (spin) | 500 | K2Ca2Br6 | 32.556 | 9 | −140.14119 |  | 0.0249 |
| VASP | r2scan+rvv10 | 600 | K2Ca2Br6 | 31.400 | 6 | −140.18365 | 0.009 | 0.0032 |
| VASP | r2scan+rvv10 | 600 | K2Ca2Br6 | 31.400 | 23 | −140.18655 | 0.008 | 0.0029 |
| VASP | r2scan+rvv10 (spin) | 500 | Pb4O8 | 13.766 | 12 | −280.52126 |  | 0.0441 |
| VASP | r2scan+rvv10 | 600 | Pb4O8 | 13.588 | 16 | −280.52996 | −0.017 | 0.0040 |
| VASP | r2scan+rvv10 | 600 | Pb4O8 | 13.588 | 63 | −280.52738 | −0.126 | 0.0037 |
| VASP | r2scan+rvv10 (spin) | 500 | Ca4Pb4O12 | 13.743 | 10 | −378.24447 |  | 0.0477 |
| VASP | r2scan+rvv10 | 600 | Ca4Pb4O12 | 13.552 | 8 | −378.27016 | 0.055 | 0.0103 |
| VASP | r2scan+rvv10 | 600 | Ca4Pb4O12 | 13.552 | 20 | −378.27533 | 0.024 | 0.0089 |
